# A pull to the peak of the stress for S6: Sc5Sb2H21

Its self-consistent runs, the preliminary ones and those for corrections included. Energies and band edges depend on the cutoff and k-points, and different programs and functionals share no zero
| Program | Functional | Cutoff (eV) | Cell | Å³/atom | k-points | Energy (eV) | Pressure (GPa) | Largest force (eV/Å) |
| --- | --- | --- | --- | --- | --- | --- | --- | --- |
| Our DFT code | r2scan+rvv10 | 500 | Sc10Sb4H42 | 10.767 | 38 | −48076.18694 | −0.000 | 0.0011 |
| Our DFT code | r2scan+rvv10 | 500 | Sc10Sb4H42 | 10.765 | 79 | −48076.17420 | 0.000 | 0.0030 |
| Our DFT code | r2scan+rvv10 | 500 | Sc10Sb4H42 | 10.811 | 64 | −48076.13114 | −0.223 | 0.0004 |
| Our DFT code | r2scan+rvv10 | 500 | Sc10Sb4H42 | 10.920 | 64 | −48076.12450 | −0.491 | 0.0005 |
| Our DFT code | r2scan+rvv10 | 500 | Sc10Sb4H42 | 10.920 | 64 | −48076.12031 | −0.558 | 0.0004 |
| Our DFT code | r2scan+rvv10 | 500 | Sc10Sb4H42 | 10.811 | 64 | −48076.12487 | −0.276 | 0.0009 |
| Our DFT code | r2scan+rvv10 | 500 | Sc10Sb4H42 | 10.811 | 64 | −48076.12195 | −0.222 | 0.0006 |
| Our DFT code | r2scan+rvv10 | 500 | Sc10Sb4H42 | 10.811 | 64 | −48076.12138 | −0.220 | 0.0004 |
| Our DFT code | r2scan+rvv10 | 500 | Sc10Sb4H42 | 10.825 | 64 | −48076.13128 | −0.253 | 0.0003 |
| Our DFT code | r2scan+rvv10 | 500 | Sc10Sb4H42 | 11.001 | 64 | −48075.87539 | −1.218 | 0.0003 |
| Our DFT code | r2scan+rvv10 | 500 | Sc10Sb4H42 | 10.980 | 64 | −48075.87882 | −1.214 | 0.0007 |
| Our DFT code | r2scan+rvv10 | 500 | Sc10Sb4H42 | 11.174 | 64 | −48075.10325 | −2.279 | 0.0040 |
| Our DFT code | r2scan+rvv10 | 500 | Sc10Sb4H42 | 11.193 | 64 | −48075.10465 | −2.316 | 0.0016 |
| Our DFT code | r2scan+rvv10 | 500 | Sc10Sb4H42 | 11.198 | 64 | −48075.10478 | −2.339 | 0.0062 |
| Our DFT code | r2scan+rvv10 | 500 | Sc10Sb4H42 | 11.401 | 64 | −48073.98468 | −3.235 | 0.0018 |
| Our DFT code | r2scan+rvv10 | 500 | Sc10Sb4H42 | 11.343 | 64 | −48073.98722 | −3.142 | 0.0068 |
| Our DFT code | r2scan+rvv10 | 500 | Sc10Sb4H42 | 11.469 | 64 | −48072.62712 | −3.609 | 0.0033 |
| Our DFT code | r2scan+rvv10 | 500 | Sc10Sb4H42 | 11.280 | 64 | −48072.85565 | −3.040 | 0.0042 |
| Our DFT code | r2scan+rvv10 | 500 | Sc10Sb4H42 | 10.963 | 64 | −48072.85018 | −2.231 | 0.0048 |
| Our DFT code | r2scan+rvv10 | 500 | Sc10Sb4H42 | 11.136 | 64 | −48072.88269 | −2.712 | 0.0045 |
| Our DFT code | r2scan+rvv10 | 500 | Sc10Sb4H42 | 11.132 | 64 | −48072.88580 | −2.722 | 0.0028 |
| Our DFT code | r2scan+rvv10 | 500 | Sc10Sb4H42 | 11.111 | 64 | −48072.88996 | −2.685 | 0.0069 |
| Our DFT code | r2scan+rvv10 | 500 | Sc10Sb4H42 | 11.093 | 64 | −48072.89062 | −2.610 | 0.0038 |
| Our DFT code | r2scan+rvv10 | 500 | Sc10Sb4H42 | 11.103 | 64 | −48072.89106 | −2.652 | 0.0048 |
| Our DFT code | r2scan+rvv10 | 500 | Sc10Sb4H42 | 11.273 | 64 | −48074.54971 | −2.751 | 0.0031 |
| Our DFT code | r2scan+rvv10 | 500 | Sc10Sb4H42 | 11.229 | 64 | −48073.33046 | −3.250 | 0.0026 |
| Our DFT code | r2scan+rvv10 | 500 | Sc10Sb4H42 | 11.206 | 64 | −48073.34161 | −3.188 | 0.0038 |
| Our DFT code | r2scan+rvv10 | 500 | Sc10Sb4H42 | 11.235 | 64 | −48073.34315 | −3.242 | 0.0058 |
| Our DFT code | r2scan+rvv10 | 500 | Sc10Sb4H42 | 11.291 | 64 | −48073.64869 | −3.092 | 0.0032 |
| Our DFT code | r2scan+rvv10 | 500 | Sc10Sb4H42 | 11.348 | 64 | −48073.65210 | −3.194 | 0.0026 |
| Our DFT code | r2scan+rvv10 | 500 | Sc10Sb4H42 | 11.171 | 64 | −48072.98884 | −3.114 | 0.0009 |
| Our DFT code | r2scan+rvv10 | 500 | Sc10Sb4H42 | 11.296 | 64 | −48073.00305 | −3.348 | 0.0069 |
